# The sliding calculation for S2: NiH2BrN

Its self-consistent runs, the preliminary ones and those for corrections included. Energies and band edges depend on the cutoff and k-points, and different programs and functionals share no zero
| Program | Functional | Cutoff (eV) | Cell | Å³/atom | k-points | Energy (eV) | Pressure (GPa) | Largest force (eV/Å) |
| --- | --- | --- | --- | --- | --- | --- | --- | --- |
| VASP | r2scan+rvv10 (spin) | 600 | Ni4N4H8Br4 | 12.470 | 24 | −172.56515 | −0.160 | 0.0291 |
| VASP | r2scan+rvv10 (spin) | 600 | Ni4N4H8Br4 | 12.580 | 32 | −171.99762 | 0.313 | 0.7119 |
| VASP | r2scan+rvv10 (spin) | 600 | Ni4N4H8Br4 | 12.800 | 24 | −172.54504 | −0.361 | 0.0973 |
| VASP | r2scan+rvv10 (spin) | 600 | Ni4N4H8Br4 | 13.084 | 32 | −172.08877 | −0.106 | 0.4417 |
| VASP | r2scan+rvv10 (spin) | 600 | Ni4N4H8Br4 | 13.429 | 32 | −172.09959 | −0.294 | 0.3308 |
| VASP | r2scan+rvv10 (spin) | 600 | Ni4N4H8Br4 | 12.646 | 32 | −172.15772 | 0.176 | 0.3220 |
| VASP | r2scan+rvv10 (spin) | 600 | Ni4N4H8Br4 | 13.059 | 32 | −172.21159 | −0.158 | 0.2116 |
| VASP | r2scan+rvv10 (spin) | 600 | Ni4N4H8Br4 | 12.602 | 32 | −172.21067 | 0.240 | 1.1408 |
| VASP | r2scan+rvv10 (spin) | 600 | Ni4N4H8Br4 | 13.086 | 32 | −172.28709 | −0.160 | 0.6696 |
| VASP | r2scan+rvv10 (spin) | 600 | Ni4N4H8Br4 | 13.273 | 32 | −172.29036 | −0.303 | 0.5495 |
| VASP | r2scan+rvv10 (spin) | 600 | Ni4N4H8Br4 | 12.712 | 32 | −172.22362 | 0.323 | 0.5872 |
| VASP | r2scan+rvv10 (spin) | 600 | Ni4N4H8Br4 | 13.227 | 32 | −172.30623 | −0.155 | 0.1837 |
| VASP | r2scan+rvv10 (spin) | 600 | Ni4N4H8Br4 | 12.822 | 32 | −171.54903 | 0.993 | 1.1856 |
| VASP | r2scan+rvv10 (spin) | 600 | Ni4N4H8Br4 | 13.768 | 32 | −171.94211 | −0.068 | 0.4218 |
| VASP | r2scan+rvv10 (spin) | 600 | Ni4N4H8Br4 | 14.291 | 32 | −171.97299 | −0.257 | 0.2777 |
| VASP | r2scan+rvv10 (spin) | 600 | Ni4N4H8Br4 | 12.668 | 32 | −172.16055 | 0.205 | 0.8013 |
| VASP | r2scan+rvv10 (spin) | 600 | Ni4N4H8Br4 | 13.141 | 32 | −172.23014 | −0.199 | 0.5021 |
| VASP | r2scan+rvv10 (spin) | 600 | Ni4N4H8Br4 | 12.646 | 32 | −172.48439 | −0.081 | 0.3157 |
| VASP | r2scan+rvv10 (spin) | 600 | Ni4N4H8Br4 | 12.850 | 32 | −172.49375 | −0.238 | 0.2361 |
| VASP | r2scan+rvv10 (spin) | 600 | Ni4N4H8Br4 | 12.536 | 32 | −172.31108 | 0.104 | 0.3729 |
| VASP | r2scan+rvv10 (spin) | 600 | Ni4N4H8Br4 | 12.850 | 32 | −172.33831 | −0.165 | 0.2101 |
| VASP | r2scan+rvv10 (spin) | 600 | Ni4N4H8Br4 | 12.580 | 32 | −172.47512 | −0.082 | 0.2673 |
| VASP | r2scan+rvv10 (spin) | 600 | Ni4N4H8Br4 | 12.769 | 32 | −172.48335 | −0.226 | 0.2598 |
| VASP | r2scan+rvv10 (spin) | 600 | Ni4N4H8Br4 | 12.646 | 32 | −171.90598 | 0.439 | 0.6916 |
| VASP | r2scan+rvv10 (spin) | 600 | Ni4N4H8Br4 | 13.238 | 32 | −172.03766 | −0.101 | 0.3944 |
| VASP | r2scan+rvv10 (spin) | 600 | Ni4N4H8Br4 | 13.634 | 32 | −172.05307 | −0.267 | 0.2894 |
| VASP | r2scan+rvv10 (spin) | 600 | Ni4N4H8Br4 | 12.734 | 32 | −171.96352 | 0.424 | 1.4632 |
| VASP | r2scan+rvv10 (spin) | 600 | Ni4N4H8Br4 | 13.411 | 32 | −172.12879 | −0.209 | 0.6792 |
| VASP | r2scan+rvv10 (spin) | 600 | Ni4N4H8Br4 | 13.662 | 32 | −172.13670 | −0.318 | 0.5217 |
| VASP | r2scan+rvv10 (spin) | 600 | Ni4N4H8Br4 | 12.646 | 24 | −171.79834 | 0.641 | 0.9021 |
| VASP | r2scan+rvv10 (spin) | 600 | Ni4N4H8Br4 | 13.383 | 24 | −172.01635 | −0.130 | 0.4113 |
| VASP | r2scan+rvv10 (spin) | 600 | Ni4N4H8Br4 | 13.818 | 24 | −172.03697 | −0.286 | 0.2834 |
| VASP | r2scan+rvv10 (spin) | 600 | Ni4N4H8Br4 | 12.558 | 32 | −172.09097 | 0.317 | 0.6496 |
| VASP | r2scan+rvv10 (spin) | 600 | Ni4N4H8Br4 | 13.020 | 32 | −172.16434 | −0.092 | 0.4110 |
| VASP | r2scan+rvv10 (spin) | 600 | Ni4N4H8Br4 | 13.277 | 32 | −172.17179 | −0.222 | 0.3286 |
| VASP | r2scan+rvv10 (spin) | 600 | Ni4N4H8Br4 | 12.844 | 32 | −172.00092 | 0.499 | 0.7690 |
| VASP | r2scan+rvv10 (spin) | 600 | Ni4N4H8Br4 | 13.554 | 32 | −172.17687 | −0.175 | 0.1865 |
| VASP | r2scan+rvv10 (spin) | 600 | Ni4N4H8Br4 | 13.737 | 32 | −172.18134 | −0.258 | 0.1593 |
| VASP | r2scan+rvv10 (spin) | 600 | Ni4N4H8Br4 | 12.602 | 32 | −172.32543 | 0.090 | 0.5956 |
| VASP | r2scan+rvv10 (spin) | 600 | Ni4N4H8Br4 | 12.912 | 32 | −172.35183 | −0.159 | 0.4447 |
| VASP | r2scan+rvv10 (spin) | 600 | Ni4N4H8Br4 | 12.536 | 32 | −172.13827 | 0.111 | 0.5754 |
| VASP | r2scan+rvv10 (spin) | 600 | Ni4N4H8Br4 | 12.826 | 32 | −172.16486 | −0.117 | 0.4454 |
| VASP | r2scan+rvv10 (spin) | 600 | Ni4N4H8Br4 | 13.011 | 32 | −172.16820 | −0.230 | 0.3837 |
| VASP | r2scan+rvv10 (spin) | 600 | Ni4N4H8Br4 | 12.602 | 32 | −172.50845 | −0.107 | 0.1456 |
| VASP | r2scan+rvv10 (spin) | 600 | Ni4N4H8Br4 | 12.802 | 32 | −172.51645 | −0.270 | 0.1354 |
| VASP | r2scan+rvv10 (spin) | 600 | Ni4N4H8Br4 | 13.132 | 32 | −172.48301 | −0.386 | 0.2509 |
| VASP | r2scan+rvv10 (spin) | 600 | Ni4N4H8Br4 | 12.833 | 32 | −172.50066 | −0.260 | 0.2199 |
| VASP | r2scan+rvv10 (spin) | 600 | Ni4N4H8Br4 | 13.321 | 32 | −172.20523 | −0.297 | 0.2043 |
| VASP | r2scan+rvv10 (spin) | 600 | Ni4N4H8Br4 | 12.848 | 32 | −172.18200 | −0.131 | 0.6380 |
| VASP | r2scan+rvv10 (spin) | 600 | Ni4N4H8Br4 | 12.980 | 32 | −172.18701 | −0.209 | 0.5604 |
| VASP | r2scan+rvv10 (spin) | 600 | Ni4N4H8Br4 | 13.132 | 32 | −172.47806 | −0.402 | 0.2666 |
| VASP | r2scan+rvv10 (spin) | 600 | Ni4N4H8Br4 | 12.824 | 32 | −172.49584 | −0.242 | 0.2442 |
| VASP | r2scan+rvv10 (spin) | 600 | Ni4N4H8Br4 | 13.037 | 32 | −172.05431 | −0.054 | 0.3788 |
| VASP | r2scan+rvv10 (spin) | 600 | Ni4N4H8Br4 | 13.257 | 32 | −172.06992 | −0.182 | 0.3161 |
| VASP | r2scan+rvv10 (spin) | 600 | Ni4N4H8Br4 | 13.447 | 32 | −172.07298 | −0.250 | 0.2757 |
| VASP | r2scan+rvv10 (spin) | 600 | Ni4N4H8Br4 | 14.267 | 24 | −171.93444 | −0.196 | 0.2967 |
| VASP | r2scan+rvv10 (spin) | 600 | Ni4N4H8Br4 | 14.382 | 24 | −171.93820 | −0.225 | 0.2743 |
| VASP | r2scan+rvv10 (spin) | 600 | Ni4N4H8Br4 | 14.571 | 24 | −171.93981 | −0.260 | 0.2453 |
